# Thermal expansion and heat capacity: Na4MnSiPt2Pb4CSeF36, polymorph S362

The nominal charges in Na4MnSiPt2Pb4CSeF36 are Na +1, Mn +4, Si +4, Pt +4, Pb +2, C +4, Se +4 and F -1.

The phonons here are calculated in the learned interatomic potential that was used for the structure search.

## Polymorph S362

The structure (P1, 50 atoms) was taken from DFT and relaxed again in the learned potential, since phonons need a structure at rest in the forces that are used. Its volume went from 14.460 to 14.881 Å³ per atom, a change of 2.9%, and the furthest that an atom moved within the cell was 0.418 Å. The conventional cell is then a = 9.452, b = 9.571 and c = 9.612 Å, with α = 92.5°, β = 118.5° and γ = 100.2°.

The force constants come from moving each of the 50 atoms of the primitive cell by ±0.02 Å along three axes, in a supercell of 2900 atoms whose shortest repeat is 36.6 Å. On a mesh of 8×6×8 wave vectors, which avoids Γ, the frequencies reach 40.00 THz and average 9.13 THz. As interpolated, the lowest is imaginary, at 0.23i THz, and the 0.03% of the modes that are imaginary or under 0.1 THz are left out of every sum.

The softest interpolated modes were calculated again in supercells that hold their wave vectors, which are given in the conventional cell's reciprocal axes.

| q | Atoms in the supercell | Lowest mode as interpolated (THz) | Calculated directly (THz) |
| --- | --- | --- | --- |
| (−1/17, −4/17, −1/17) | 850 | 0.24i | 0.26 |
| (0, 1/4, 1/8) | 400 | 0.22i | 0.30 |

The harmonic modes give the following.

| T (K) | Heat capacity at a fixed cell (J/(K mol of atoms)) | Vibrational entropy (J/(K mol of atoms)) |
| --- | --- | --- |
| 50 | 6.29 | 4.89 |
| 100 | 11.20 | 10.85 |
| 150 | 14.66 | 16.08 |
| 200 | 17.12 | 20.65 |
| 250 | 18.89 | 24.68 |
| 300 | 20.17 | 28.24 |
| 350 | 21.10 | 31.42 |
| 400 | 21.80 | 34.29 |
| 450 | 22.33 | 36.89 |
| 500 | 22.74 | 39.26 |
| 600 | 23.33 | 43.47 |
| 700 | 23.71 | 47.09 |
| 800 | 23.97 | 50.28 |
| 900 | 24.16 | 53.11 |
| 1000 | 24.30 | 55.67 |

As a test, six supercells were drawn from the harmonic phonons' own distribution of displacements, with zero-point motion. This is the rms force that the harmonic constants miss in them, as a share of the whole, at the first of 100, 300 and 600 K where it passes 40%. The test's supercell is smaller than the phonons', and has harmonic constants of its own. A large share need not shift an element's mean frequency much.

| T (K) | All atoms of S362 | C | F | Na | Si | Mn | Se | Pt | Pb |
| --- | --- | --- | --- | --- | --- | --- | --- | --- | --- |
| 100 | 34% | 24% | 41% | 40% | 22% | 20% | 36% | 17% | 28% |
| 300 | 75% | 41% | 80% | 84% | 30% | 25% | 75% | 24% | 93% |

Polymorph S362's thermal expansion couldn't be calculated. To first order, warming to 300 K would strain it by 2.1% in the mean and 13.0% along one direction, and that theory is used only up to 1.7% and 3%. On the 8×6×8 mesh that gives the expansion, which can miss softer modes between its points, its lowest interpolated branch reaches 0.23i THz, and so soft a branch can make the strains from warming far too large. For these phonons DFT's structure of S362 was relaxed afresh in the learned potential, which changed it by 2.9% in volume and up to 0.42 Å in an atom's place. The phonons are those of the result, which can differ from the search's structure too. With the force constants interpolated between the supercell's own wave vectors, S362 has imaginary modes down to 0.24i THz, which are left out of any sum that meets them. At q = (−1/17, −4/17, −1/17) in the conventional cell's reciprocal axes, interpolation gives 0.24i THz, and a supercell that holds that wave vector gives 0.26 THz. So that mode is an artefact of the interpolation. The potential has no spins, so magnetic order, its heat capacity and its coupling to the lattice are left out. In S362 75% of the rms force at 300 K isn't harmonic, so its values at that temperature and above are rough. For F in S362 41% of the rms force isn't harmonic at 100 K, so that element's motion is rough from there. No separate long-range electric term is added to the phonons, so the splitting of longitudinal from transverse optical modes is missing at Γ and rough near it. Values above room temperature assume that the phase survives.
